# Phonons of CsKTl2 in DFT: Cs7K6Rb7Tl7N9

Calculated with VASP (r²SCAN+rVV10) and phonopy.

## The displacements

| Run | Atom | Displacement (Å) | Energy above the undisplaced cell (meV) | Restoring force over displacement (eV/Å²) | Electronic steps |
| --- | --- | --- | --- | --- | --- |
| 1 | K 1 | −0.0004 −0.0145 −0.0137 | 0.21 | 1.045 | 11 |
| 2 | K 1 | 0.0170 0.0000 −0.0105 | 0.19 | 0.946 | 11 |
| 3 | K 4 | −0.0004 −0.0145 −0.0137 | 0.21 | 1.046 | 12 |
| 4 | K 4 | −0.0004 0.0145 −0.0137 | 0.27 | 1.068 | 11 |
| 5 | K 4 | 0.0170 0.0000 −0.0105 | 0.33 | 1.564 | 11 |
| 6 | Cs 10 | −0.0004 −0.0145 −0.0137 | 0.31 | 1.021 | 11 |
| 7 | Cs 10 | 0.0170 0.0000 −0.0105 | 0.22 | 1.106 | 12 |
| 8 | Cs 13 | −0.0004 −0.0145 −0.0137 | 0.21 | 1.036 | 11 |
| 9 | Cs 13 | 0.0170 0.0000 −0.0105 | 0.25 | 1.233 | 11 |
| 10 | Cs 16 | −0.0004 −0.0145 −0.0137 | 0.36 | 1.251 | 11 |
| 11 | Cs 16 | 0.0170 0.0000 −0.0105 | 0.26 | 1.287 | 11 |
| 12 | Tl 19 | −0.0004 −0.0145 −0.0137 | 0.17 | 1.700 | 12 |
| 13 | Tl 19 | −0.0004 0.0145 −0.0137 | 1.22 | 3.878 | 11 |
| 14 | Tl 19 | 0.0170 0.0000 −0.0105 | 0.30 | 2.050 | 11 |
| 15 | Tl 22 | −0.0004 −0.0145 −0.0137 | 0.65 | 3.400 | 12 |
| 16 | Tl 22 | −0.0004 0.0145 −0.0137 | 0.34 | 2.752 | 11 |
| 17 | Tl 22 | 0.0170 0.0000 −0.0105 | 0.45 | 4.442 | 12 |
| 18 | Tl 31 | −0.0004 −0.0145 −0.0137 | 0.25 | 1.719 | 11 |
| 19 | Tl 31 | −0.0004 0.0145 −0.0137 | 0.52 | 4.489 | 12 |
| 20 | Tl 31 | 0.0170 0.0000 −0.0105 | 0.28 | 2.134 | 11 |
| 21 | K 1 | 0.0004 0.0145 0.0137 | 0.21 | 1.017 | 11 |
| 22 | K 4 | 0.0004 0.0145 0.0137 | 0.21 | 1.019 | 11 |
| 23 | K 4 | 0.0004 −0.0145 0.0137 | 0.16 | 1.043 | 11 |
| 24 | K 4 | −0.0170 0.0000 0.0105 | 0.30 | 1.567 | 11 |
| 25 | Cs 10 | 0.0004 0.0145 0.0137 | 0.11 | 1.018 | 11 |
| 26 | Cs 13 | 0.0004 0.0145 0.0137 | 0.21 | 1.046 | 11 |
| 27 | Cs 16 | 0.0004 0.0145 0.0137 | 0.15 | 1.274 | 11 |
| 28 | Tl 19 | 0.0004 0.0145 0.0137 | 0.52 | 1.695 | 11 |
| 29 | Tl 19 | 0.0004 −0.0145 0.0137 | 0.38 | 4.076 | 12 |
| 30 | Tl 19 | −0.0170 0.0000 0.0105 | 0.53 | 2.066 | 11 |
| 31 | Tl 22 | 0.0004 0.0145 0.0137 | 0.69 | 3.271 | 11 |
| 32 | Tl 22 | 0.0004 −0.0145 0.0137 | 0.75 | 2.655 | 11 |
| 33 | Tl 22 | −0.0170 0.0000 0.0105 | 1.30 | 4.290 | 12 |
| 34 | Tl 31 | 0.0004 0.0145 0.0137 | 0.44 | 1.724 | 12 |
| 35 | Tl 31 | 0.0004 −0.0145 0.0137 | 1.24 | 4.262 | 12 |
| 36 | Tl 31 | −0.0170 0.0000 0.0105 | 0.59 | 2.148 | 12 |
| 37 | K 1 | −0.0170 0.0000 0.0105 | 0.19 | 0.947 | 11 |
| 38 | Cs 10 | −0.0170 0.0000 0.0105 | 0.22 | 1.105 | 11 |
| 39 | Cs 13 | −0.0170 0.0000 0.0105 | 0.25 | 1.230 | 11 |
| 40 | Cs 16 | −0.0170 0.0000 0.0105 | 0.26 | 1.288 | 12 |

## The run that the report quotes

```
DAV:   6    -0.126338562132E+04   -0.11022E-03   -0.74658E-04  6192   0.194E-01    0.117E-01
DAV:   7    -0.126338565754E+04   -0.36220E-04   -0.11494E-04  6192   0.619E-02    0.246E-02
DAV:   8    -0.126338564476E+04    0.12786E-04   -0.15310E-05  5352   0.327E-02    0.138E-02
DAV:   9    -0.126338563966E+04    0.50972E-05   -0.54434E-06  3200   0.121E-02    0.310E-03
DAV:  10    -0.126338564101E+04   -0.13528E-05   -0.97562E-07  2880   0.584E-03    0.189E-03
DAV:  11    -0.126338564219E+04   -0.11779E-05   -0.56262E-07  2552   0.614E-03    0.124E-03
DAV:  12    -0.126338564274E+04   -0.54591E-06   -0.24721E-07  2520   0.385E-03
   1 F= -.12633856E+04 E0= -.12633856E+04  d E =-.128290E-11
```

```
  FREE ENERGIE OF THE ION-ELECTRON SYSTEM (eV)
  ---------------------------------------------------
  free  energy   TOTEN  =     -1263.38564274 eV

  energy  without entropy=    -1263.38564274  energy(sigma->0) =    -1263.38564274
 POSITION                                       TOTAL-FORCE (eV/Angst)
 -----------------------------------------------------------------------------------
      3.91969      1.85113     -7.57591         0.000947      0.000435     -0.000069
     -0.24497     -6.17507     -7.57130        -0.000595      0.000652     -0.000447
      7.83939      1.85113    -15.15182         0.000177     -0.000620      0.000028
      0.11112     -3.24054    -10.47155        -0.000295     -0.002045      0.002433
      8.44046     -3.24054    -10.48076         0.000778     -0.001907      0.001615
      4.27579      4.78566    -10.47616         0.000726     -0.002061      0.001677
      3.31862     -3.24054    -12.24697         0.009216     -0.002249     -0.008291
     11.64796     -3.24054    -12.25618        -0.000738     -0.001896     -0.002225
      7.48329      4.78566    -12.25157         0.000018     -0.002028     -0.001181
      5.87954     -6.45611    -11.36387         0.000399      0.006921     -0.000827
      1.71487      1.57008    -11.35926         0.000089      0.006657      0.000060
     10.04421      1.57008    -11.36847         0.000138      0.007008      0.000352
      5.87954     -0.03492    -11.36386         0.000218      0.000942     -0.000134
      1.95985     -0.03492     -3.78795        -0.000100      0.000437     -0.000087
      9.79924     -0.03492    -18.93977         0.000043      0.000143      0.000314
      3.67472     -0.32467    -15.14721         0.001354      0.006046      0.000892
     -0.24497     -0.32467     -7.57130        -0.000399      0.006653     -0.000486
      8.08436     -0.32467     -7.58052         0.000262      0.008053     -0.000237
      3.11666     -1.46548     -9.02841         0.012071     -0.020866      0.008380
     11.44600     -1.46548     -9.03763         0.012287     -0.021019      0.008027
      7.03636     -1.46548    -16.60432         0.015001     -0.009127     -0.005518
      6.27836     -3.34005    -14.21663        -0.056131      0.010332      0.036566
      2.34167     -3.34005     -6.63019         0.020006      0.005970     -0.009843
     10.42603      4.68615    -14.21071         0.020308      0.005686     -0.009384
      0.31308     -1.46548    -13.69010        -0.012140     -0.021067     -0.008204
      8.64242     -1.46548    -13.69932         0.003622     -0.006555     -0.002895
      4.72273     -1.46548     -6.12341        -0.011879     -0.021039     -0.008686
      5.49772     -3.34005     -8.52163        -0.018955      0.006175      0.009408
      1.33305      4.68615     -8.51702        -0.019558      0.005930      0.008867
      9.41742     -3.34005    -16.09754         0.001617      0.006118     -0.004041
      8.78928     -4.98312    -13.64390         0.017435     -0.004105     -0.009955
      4.62461      3.04308    -13.63929        -0.000761      0.009771     -0.016765
      0.70492      3.04308     -6.06338        -0.001093      0.009848     -0.016764
      2.96980     -4.98312     -9.08383         0.001123      0.009856      0.016890
     11.05416      3.04308    -16.66435         0.001329      0.009687      0.016566
      7.13447      3.04308     -9.08844         0.003479     -0.006737     -0.006038
 -----------------------------------------------------------------------------------
    total drift:                               -0.000103     -0.001488      0.000150
```

## Frequencies at the wave vectors that the supercell holds, in THz

(−0.333, −0.333, 0.333): 0.54 0.57 0.62 0.69 0.76 0.80 0.92 0.97 1.06 1.12 1.18 1.27 1.30 1.35 1.43 1.54 1.61 1.71 1.81 1.86 1.98 2.09 2.17 2.21 2.31 2.32 2.49 2.60 2.68 2.78 2.80 2.86 2.91 3.00 3.16 3.75
